# More states and competing phases in DFT: LiGaPdI4

DFT here is VASP in r²SCAN+rVV10.

Ga3Pd7, as DFT relaxed it:
C2/m; a 13.594, b 4.050, c 5.454, α 90.0, β 105.2, γ 90.0
Ga 2a 0.000 0.000 0.000
Ga 4i 0.191 0.000 0.662
Pd 2c 0.000 0.000 0.500
Pd 4i 0.206 0.000 0.138
Pd 4i 0.374 0.000 0.615
Pd 4i 0.418 0.000 0.144
Ga has 8 or 10 neighbours at 2.52–2.92 Å; Pd has 11 to 13 neighbours at 2.52–3.05 Å.

The relaxation of Ga3Pd7 on the coarser k-mesh, printed by the script:
step   energy/eV  volume/Å³  force/(eV/Å)  pressure/GPa  cycles
   1  -186.37389    146.395        0.0982        -1.873      15
   2  -186.38875    144.901        0.0044         0.048      16

VASP's OSZICAR for Ga3Pd7, on the final 9×6×5 k-mesh:
       N       E                     dE             d eps       ncg     rms          rms(c)
DAV:   1    -0.186450358373E+03   -0.18645E+03   -0.27255E+00 41656   0.141E+01    0.456E+00
DAV:   2    -0.186412306336E+03    0.38052E-01   -0.46574E-01 42048   0.974E+00    0.337E+00
DAV:   3    -0.186410667177E+03    0.16392E-02   -0.11966E-01 40824   0.604E+00    0.320E+00
DAV:   4    -0.186406709511E+03    0.39577E-02   -0.52801E-02 44416   0.292E+00    0.269E+00
DAV:   5    -0.186407193240E+03   -0.48373E-03   -0.21358E-02 44176   0.149E+00    0.479E-01
DAV:   6    -0.186407604599E+03   -0.41136E-03   -0.91364E-03 42232   0.168E+00    0.131E+00
DAV:   7    -0.186406909262E+03    0.69534E-03   -0.22358E-03 43888   0.599E-01    0.665E-01
DAV:   8    -0.186406368909E+03    0.54035E-03   -0.78560E-04 50344   0.276E-01    0.554E-01
DAV:   9    -0.186406795712E+03   -0.42680E-03   -0.34517E-04 44016   0.178E-01    0.285E-01
DAV:  10    -0.186406814489E+03   -0.18777E-04   -0.65655E-05 39322   0.469E-02    0.339E-01
DAV:  11    -0.186406888949E+03   -0.74460E-04   -0.14993E-05 26632   0.200E-02    0.493E-01
DAV:  12    -0.186406888537E+03    0.41228E-06   -0.24446E-06 19284   0.128E-02
   1 F= -.18640689E+03 E0= -.18639951E+03  d E =-.147642E-01

Ga2Pd5, as DFT relaxed it:
Pnma; a 5.424, b 4.067, c 18.398, α 90.0, β 90.0, γ 90.0
Ga 4c 0.701 0.750 0.456
Ga 4c 0.165 0.750 0.324
Pd 4c 0.642 0.750 0.734
Pd 4c 0.169 0.750 0.469
Pd 4c 0.534 0.750 0.588
Pd 4c 0.662 0.750 0.320
Pd 4c 0.536 0.750 0.882
Ga has 8 or 10 neighbours at 2.51–2.90 Å; Pd has 11 to 13 neighbours at 2.51–3.01 Å.

The relaxation of Ga2Pd5 on the coarser k-mesh, printed by the script:
step   energy/eV  volume/Å³  force/(eV/Å)  pressure/GPa  cycles
   1  -525.31329    410.709        0.1325            -2      20
   2  -525.36859    405.913        0.0114          0.05      15

VASP's OSZICAR for Ga2Pd5, on the final 8×6×2 k-mesh:
       N       E                     dE             d eps       ncg     rms          rms(c)
DAV:   1    -0.526116008795E+03   -0.52612E+03   -0.77689E+00 32936   0.225E+01    0.869E+00
DAV:   2    -0.525936627668E+03    0.17938E+00   -0.41052E+00 32272   0.272E+01    0.835E+00
DAV:   3    -0.525321834234E+03    0.61479E+00   -0.11660E+00 31568   0.132E+01    0.465E+00
DAV:   4    -0.525353985755E+03   -0.32152E-01   -0.41781E-01 31400   0.368E+00    0.409E+00
DAV:   5    -0.525365047588E+03   -0.11062E-01   -0.15172E-01 33520   0.280E+00    0.368E+00
DAV:   6    -0.525371121720E+03   -0.60741E-02   -0.75340E-02 31272   0.325E+00    0.147E+00
DAV:   7    -0.525361250351E+03    0.98714E-02   -0.41777E-02 30888   0.294E+00    0.198E+00
DAV:   8    -0.525360815495E+03    0.43486E-03   -0.15552E-02 34912   0.738E-01    0.141E+00
DAV:   9    -0.525358938942E+03    0.18766E-02   -0.37816E-03 36424   0.271E-01    0.205E-01
DAV:  10    -0.525359622802E+03   -0.68386E-03   -0.10168E-03 33944   0.167E-01    0.572E-01
DAV:  11    -0.525358801107E+03    0.82170E-03   -0.53339E-04 33016   0.140E-01    0.381E-01
DAV:  12    -0.525359242409E+03   -0.44130E-03   -0.12865E-04 27520   0.624E-02    0.165E-01
DAV:  13    -0.525358738856E+03    0.50355E-03   -0.94205E-05 24016   0.942E-02    0.428E-01
DAV:  14    -0.525359232529E+03   -0.49367E-03   -0.47617E-05 16344   0.567E-02    0.132E-01
DAV:  15    -0.525359056832E+03    0.17570E-03   -0.13014E-05 14664   0.274E-02    0.385E-02
DAV:  16    -0.525359135598E+03   -0.78766E-04   -0.65422E-06 13880   0.189E-02    0.393E-02
DAV:  17    -0.525359121657E+03    0.13941E-04   -0.41137E-06 13688   0.123E-02    0.270E-02
DAV:  18    -0.525359101135E+03    0.20522E-04   -0.28944E-06 13560   0.888E-03    0.884E-03
DAV:  19    -0.525359107116E+03   -0.59813E-05   -0.19061E-06 13354   0.824E-03
   1 F= -.52535911E+03 E0= -.52534473E+03  d E =-.287480E-01
